# Searches of neighbouring compositions: Cs2KZn6H12Au3N6O30

DFT here is VASP in r²SCAN+rVV10. “The potential” is a learned interatomic potential.

Zn3H4N2O10, as DFT relaxed it:
P-1; a 5.474, b 5.532, c 7.225, α 71.8, β 87.3, γ 61.6
Zn 2i 0.807 0.884 0.975
Zn 1e 0.500 0.500 0.000
H 2i 0.605 0.667 0.284
H 2i 0.126 0.968 0.721
N 2i 0.772 0.686 0.636
O 2i 0.201 0.399 0.171
O 2i 0.211 0.094 0.451
O 2i 0.267 0.461 0.443
O 2i 0.854 0.113 0.137
O 2i 0.561 0.741 0.142
Zn has 5 or 6 O at 2.00–2.18 Å; H has 1 O at 0.97 Å; N has 3 O at 1.23–1.32 Å.

The relaxation of Zn3H4N2O10 on the coarser k-mesh, printed by the script:
step   energy/eV  volume/Å³  force/(eV/Å)  pressure/GPa  cycles
   1  -134.05272    183.592        0.2262         0.206       8
   2  -134.05518    179.943        0.2347         1.219      13
   3  -134.05771    181.409        0.0983        -0.193      11
   4  -134.03025    183.759        0.3951        -2.061      12
   5  -134.06233    181.465        0.0782        -0.027      12
   6  -134.06262    181.341        0.0377         -0.01      11
   7  -134.06291    181.473         0.005        -0.125      11

VASP's OSZICAR for Zn3H4N2O10, on the final 5×5×4 k-mesh:
       N       E                     dE             d eps       ncg     rms          rms(c)
DAV:   1    -0.134163105449E+03   -0.13416E+03   -0.39940E+00 13288   0.467E+01    0.218E+00
DAV:   2    -0.134058319775E+03    0.10479E+00   -0.92815E-01 12984   0.359E+01    0.606E-01
DAV:   3    -0.134064756832E+03   -0.64371E-02   -0.71570E-02 14864   0.320E+00    0.346E-01
DAV:   4    -0.134063229619E+03    0.15272E-02   -0.34745E-03 15888   0.214E+00    0.106E-01
DAV:   5    -0.134063091564E+03    0.13805E-03   -0.17677E-03 14144   0.492E-01    0.319E-02
DAV:   6    -0.134063086702E+03    0.48622E-05   -0.14245E-04 13664   0.235E-01    0.124E-02
DAV:   7    -0.134063080439E+03    0.62632E-05   -0.15848E-05  8800   0.184E-01    0.480E-03
DAV:   8    -0.134063080032E+03    0.40724E-06   -0.55781E-06  6720   0.409E-02
   1 F= -.13406308E+03 E0= -.13406308E+03  d E =-.490230E-25

Cs2ZnN4O12, as DFT relaxed it:
P1; a 7.048, b 7.381, c 7.477, α 99.7, β 109.7, γ 117.8
Cs 0.088 0.555 0.113
Cs 0.384 0.343 0.557
Zn 0.460 0.920 0.827
N 0.970 0.600 0.562
N 0.341 0.142 0.050
N 0.780 0.907 0.124
N 0.749 0.043 0.620
O 0.365 0.023 0.141
O 0.401 0.151 0.905
O 0.782 0.469 0.400
O 0.922 0.179 0.605
O 0.839 0.102 0.163
O 0.177 0.675 0.559
O 0.674 0.121 0.731
O 0.977 0.665 0.730
O 0.263 0.253 0.090
O 0.903 0.852 0.226
O 0.571 0.753 0.959
O 0.641 0.840 0.537
Cs has 9 or 12 O at 3.00–3.49 Å; Zn has 4 O at 1.97–2.00 Å; N has 3 O at 1.22–1.31 Å.

The relaxation of Cs2ZnN4O12 on the coarser k-mesh, printed by the script:
step   energy/eV  volume/Å³  force/(eV/Å)  pressure/GPa  cycles
   1  -183.07231    299.489        0.2095         0.357      10
   2  -183.06831    293.536        0.2166          0.75      11
   3   -183.0759    297.995        0.0819        -0.219      11
   4  -183.07653    296.235        0.0812        -0.173      11
   5  -183.07715    297.613        0.0419        -0.053      10
   6  -183.07811    298.354        0.0572        -0.036      10
   7  -183.07901    297.616        0.0341        -0.113      11
   8  -183.07846    297.477         0.045        -0.127       9
   9   -183.0793    298.014        0.0124        -0.076      10

VASP's OSZICAR for Cs2ZnN4O12, on the final 4×4×4 k-mesh:
       N       E                     dE             d eps       ncg     rms          rms(c)
DAV:   1    -0.183106743409E+03   -0.18311E+03   -0.30270E+00  8712   0.232E+01    0.231E+00
DAV:   2    -0.183078576160E+03    0.28167E-01   -0.35030E-01  9664   0.153E+01    0.157E+00
DAV:   3    -0.183079961392E+03   -0.13852E-02   -0.45325E-02 10860   0.257E+00    0.848E-01
DAV:   4    -0.183079445434E+03    0.51596E-03   -0.68522E-03 11496   0.819E-01    0.186E-01
DAV:   5    -0.183079370757E+03    0.74676E-04   -0.89888E-04 10132   0.305E-01    0.447E-02
DAV:   6    -0.183079406237E+03   -0.35480E-04   -0.23888E-04 11152   0.199E-01    0.351E-02
DAV:   7    -0.183079418685E+03   -0.12448E-04   -0.42596E-05  9206   0.728E-02    0.116E-02
DAV:   8    -0.183079415341E+03    0.33439E-05   -0.32128E-06  5032   0.191E-02
   1 F= -.18307942E+03 E0= -.18307942E+03  d E =-.866935E-11

Zn2H3NO6, as DFT relaxed it:
P1; a 3.198, b 5.376, c 6.672, α 88.0, β 85.1, γ 89.4
Zn 0.030 0.034 0.102
Zn 0.567 0.587 0.969
H 0.499 0.816 0.348
H 0.068 0.881 0.739
H 0.014 0.432 0.252
N 0.798 0.301 0.599
O 0.052 0.389 0.110
O 0.608 0.287 0.775
O 0.941 0.108 0.522
O 0.515 0.856 0.205
O 0.077 0.802 0.872
O 0.835 0.507 0.508
Zn has 4 or 6 O at 1.91–2.17 Å; H has 1 O at 0.97–0.98 Å; N has 3 O at 1.24–1.27 Å.

The relaxation of Zn2H3NO6 on the coarser k-mesh, printed by the script:
step  energy/eV  volume/Å³  force/(eV/Å)  pressure/GPa  cycles
   1  -83.75022    115.673        0.2521         0.173       8
   2  -83.75086    113.373        0.2374         1.095      12
   3  -83.75537     114.05        0.0558         0.092      11
   4  -83.75436    114.949        0.1049        -0.788      12
   5  -83.75708    114.325         0.024         -0.16      11
   6   -83.7572    114.217        0.0176         0.021      10

VASP's OSZICAR for Zn2H3NO6, on the final 7×4×4 k-mesh:
       N       E                     dE             d eps       ncg     rms          rms(c)
DAV:   1    -0.838329598799E+02   -0.83833E+02   -0.24179E+00  9600   0.486E+01    0.177E+00
DAV:   2    -0.837538910490E+02    0.79069E-01   -0.67523E-01  9240   0.390E+01    0.439E-01
DAV:   3    -0.837589338942E+02   -0.50428E-02   -0.49844E-02 10536   0.321E+00    0.260E-01
DAV:   4    -0.837580122057E+02    0.92169E-03   -0.21530E-03 11040   0.256E+00    0.837E-02
DAV:   5    -0.837578967411E+02    0.11546E-03   -0.12011E-03 10296   0.764E-01    0.249E-02
DAV:   6    -0.837578890591E+02    0.76820E-05   -0.60591E-05 10832   0.160E-01    0.117E-02
DAV:   7    -0.837578907178E+02   -0.16588E-05   -0.38869E-06  5480   0.396E-02
   1 F= -.83757891E+02 E0= -.83757891E+02  d E =-.154752E-35

ZnH3NO5, as DFT relaxed it:
P21; a 7.029, b 3.200, c 8.202, α 90.0, β 106.1, γ 90.0
Zn 2a 0.975 0.537 0.652
H 2a 0.852 0.543 0.073
H 2a 0.699 0.490 0.179
H 2a 0.295 0.554 0.529
N 2a 0.645 0.670 0.789
O 2a 0.168 0.095 0.150
O 2a 0.842 0.525 0.190
O 2a 0.441 0.356 0.120
O 2a 0.562 0.553 0.643
O 2a 0.152 0.542 0.486
Zn has 6 O at 2.01–2.26 Å; H has 1 O at 0.97–0.99 Å; N has 3 O at 1.23–1.29 Å.

The relaxation of ZnH3NO5 on the coarser k-mesh, printed by the script:
step   energy/eV  volume/Å³  force/(eV/Å)  pressure/GPa  cycles
   1  -132.29572    179.424        0.2355         0.253      10
   2  -132.29913    175.858        0.2373         1.189      12
   3  -132.30693    177.138        0.0299        -0.131      11
   4  -132.30363    177.351        0.1435        -0.323       9
   5  -132.30741    177.223        0.0307        -0.133      11
   6   -132.3074    177.266        0.0143        -0.168      11

VASP's OSZICAR for ZnH3NO5, on the final 7×4×3 k-mesh:
       N       E                     dE             d eps       ncg     rms          rms(c)
DAV:   1    -0.132374623435E+03   -0.13237E+03   -0.32874E+00 10232   0.374E+01    0.189E+00
DAV:   2    -0.132305105498E+03    0.69518E-01   -0.65543E-01 10856   0.292E+01    0.607E-01
DAV:   3    -0.132309075008E+03   -0.39695E-02   -0.48710E-02 11072   0.240E+00    0.322E-01
DAV:   4    -0.132307782893E+03    0.12921E-02   -0.29346E-03 12096   0.261E+00    0.103E-01
DAV:   5    -0.132307644874E+03    0.13802E-03   -0.19207E-03 10880   0.488E-01    0.304E-02
DAV:   6    -0.132307662656E+03   -0.17782E-04   -0.16263E-04 11880   0.119E-01    0.162E-02
DAV:   7    -0.132307662775E+03   -0.11922E-06   -0.36802E-06  6616   0.797E-02
   1 F= -.13230766E+03 E0= -.13230766E+03  d E =-.154451E-25

ZnN2O6, as DFT relaxed it:
R-3; a 10.369, b 10.369, c 12.732, α 90.0, β 90.0, γ 120.0
Zn 9e 0.500 0.500 0.000
Zn 3a 0.000 0.000 0.000
N 6c 0.333 0.667 0.002
N 18f 0.230 0.274 0.118
O 18f 0.321 0.541 0.002
O 18f 0.073 0.902 0.116
O 18f 0.319 0.286 0.048
O 18f 0.572 0.607 0.142
Zn has 6 O at 2.05–2.16 Å; N has 3 O at 1.25 Å.

The relaxation of ZnN2O6 on the coarser k-mesh, printed by the script:
step   energy/eV  volume/Å³  force/(eV/Å)  pressure/GPa  cycles
   1  -266.94451    405.232         0.207         -0.36       8
   2  -266.98067     397.18        0.2122         0.433      13
   3  -266.99876    394.406        0.0552         -0.12      12
   4    -267.003    395.188        0.0332        -0.325      12

VASP's OSZICAR for ZnN2O6, on the final 3×3×3 k-mesh:
       N       E                     dE             d eps       ncg     rms          rms(c)
DAV:   1    -0.267100314847E+03   -0.26710E+03   -0.57023E+00  2896   0.284E+01    0.264E+00
DAV:   2    -0.266996514693E+03    0.10380E+00   -0.81433E-01  3208   0.177E+01    0.994E-01
DAV:   3    -0.267002531899E+03   -0.60172E-02   -0.12060E-01  3568   0.287E+00    0.512E-01
DAV:   4    -0.267001183658E+03    0.13482E-02   -0.11360E-02  3528   0.230E+00    0.246E-01
DAV:   5    -0.267000629640E+03    0.55402E-03   -0.31743E-03  3376   0.955E-01    0.478E-02
DAV:   6    -0.267000695876E+03   -0.66236E-04   -0.12187E-03  3264   0.489E-01    0.253E-02
DAV:   7    -0.267000713041E+03   -0.17165E-04   -0.21647E-04  2720   0.268E-01    0.105E-02
DAV:   8    -0.267000705898E+03    0.71429E-05   -0.30718E-05  1816   0.981E-02
   1 F= -.26700071E+03 E0= -.26700071E+03  d E =-.898897E-23

KNO3, as DFT relaxed it:
R3m; a 5.428, b 5.428, c 8.353, α 90.0, β 90.0, γ 120.0
K 3a 0.333 0.667 0.673
N 3a 0.333 0.667 0.100
O 9b 0.467 0.533 0.098
K has 9 O at 2.76–2.84 Å; N has 3 O at 1.25 Å.

The relaxation of KNO3 on the coarser k-mesh, printed by the script:
step  energy/eV  volume/Å³  force/(eV/Å)  pressure/GPa  cycles
   1  -39.94736     75.228        0.1315         -0.52       7
   2  -39.95363     73.726        0.1337        -0.223       8
   3  -39.95886     71.242        0.0224         -0.06      10
   4  -39.95895     71.039         0.001        -0.095       9

VASP's OSZICAR for KNO3, on the final 6×6×6 k-mesh:
       N       E                     dE             d eps       ncg     rms          rms(c)
DAV:   1    -0.399585727637E+02   -0.39959E+02   -0.70693E-01  2048   0.130E+01    0.719E-01
DAV:   2    -0.399587800574E+02   -0.20729E-03   -0.33348E-02  3584   0.204E+00    0.623E-01
DAV:   3    -0.399586856617E+02    0.94396E-04   -0.10601E-03  3024   0.346E-01    0.230E-01
DAV:   4    -0.399587659378E+02   -0.80276E-04   -0.23388E-04  3536   0.158E-01    0.840E-02
DAV:   5    -0.399587804842E+02   -0.14546E-04   -0.29969E-05  2368   0.447E-02    0.133E-02
DAV:   6    -0.399587816601E+02   -0.11759E-05   -0.85925E-07  2464   0.121E-02
   1 F= -.39958782E+02 E0= -.39958782E+02  d E =-.283316E-32

H2O, as DFT relaxed it:
Cmc21; a 4.372, b 7.630, c 7.105, α 90.0, β 90.0, γ 90.0
H 4a 0.500 0.663 0.302
H 4a 0.500 0.539 0.481
H 8b 0.182 0.767 0.517
O 4a 0.500 0.663 0.441
O 4a 0.000 0.831 0.564
H has 1 O at 0.99 Å.

The relaxation of H2O on the coarser k-mesh, printed by the script:
step  energy/eV  volume/Å³  force/(eV/Å)  pressure/GPa  cycles
   1  -63.08097    115.137          0.06         0.472       7
   2   -63.0848    117.455        0.0548          0.08      10
   3  -63.08532    117.942        0.0105        -0.114       9
   4  -63.08541    118.516        0.0128        -0.241       9

VASP's OSZICAR for H2O, on the final 6×6×3 k-mesh:
       N       E                     dE             d eps       ncg     rms          rms(c)
DAV:   1    -0.630840471023E+02   -0.63084E+02   -0.77635E-01  2688   0.952E+00    0.685E-01
DAV:   2    -0.630844323396E+02   -0.38524E-03   -0.19281E-02  3568   0.804E-01    0.375E-01
DAV:   3    -0.630847830672E+02   -0.35073E-03   -0.95577E-04  3184   0.193E-01    0.127E-01
DAV:   4    -0.630849670563E+02   -0.18399E-03   -0.28854E-04  3584   0.969E-02    0.163E-02
DAV:   5    -0.630849896168E+02   -0.22561E-04   -0.18580E-05  3344   0.360E-02    0.429E-03
DAV:   6    -0.630849916172E+02   -0.20003E-05   -0.23607E-06  2928   0.905E-03
   1 F= -.63084992E+02 E0= -.63084992E+02  d E =-.839638E-17

The lowest states of the two searches for Zn3H4N2O10, in the potential:
group  atoms  Å³/atom  meV/atom
P-1       19     9.66       0.0
P-1       19     9.66       0.0
P-1       19     9.62       0.2
P-1       19     9.66       2.0
P-1       19     9.65       2.0
C2/c      38     9.65       2.3
P1        38     9.73       9.8
P1        38     9.97      11.9
P-1       38     9.76      13.6
P1        38     9.87      15.4
P1        19     9.87      15.7
P-1       19     9.90      17.7

The lowest of them:
P-1; a 5.484, b 5.560, c 7.250, α 72.0, β 87.3, γ 61.6
Zn 2i 0.806 0.885 0.975
Zn 1e 0.500 0.500 0.000
H 2i 0.602 0.670 0.281
H 2i 0.127 0.963 0.724
N 2i 0.771 0.687 0.637
O 2i 0.204 0.396 0.171
O 2i 0.208 0.097 0.449
O 2i 0.271 0.457 0.442
O 2i 0.853 0.115 0.135
O 2i 0.560 0.743 0.140
Zn has 5 or 6 O at 2.00–2.18 Å; H has 1 O at 0.97 Å; N has 3 O at 1.22–1.31 Å.

The lowest states of the two searches for Zn5H8N2O14, in the potential:
group  atoms  Å³/atom  meV/atom
P1        58    10.85       0.0
P1        58     9.98       3.3
P1        58     9.99       6.7
P1        58    10.68       8.3
P1        58    10.51       9.3
P1        58    10.54       9.6
P1        58    10.48      11.3
P1        58    10.38      12.1
P1        58    10.50      13.1
P1        58    10.47      13.4
P1        58     9.97      13.4
P1        58    10.52      13.7

The lowest of them:
P1; a 7.484, b 8.835, c 10.064, α 86.8, β 71.6, γ 85.9
Zn 0.125 0.163 0.528
Zn 0.466 0.872 0.543
Zn 0.830 0.970 0.322
Zn 0.851 0.913 0.999
Zn 0.403 0.120 0.938
Zn 0.162 0.454 0.037
Zn 0.679 0.119 0.624
Zn 0.095 0.660 0.742
Zn 0.424 0.759 0.068
Zn 0.807 0.451 0.620
H 0.170 0.860 0.878
H 0.027 0.405 0.860
H 0.722 0.703 0.391
H 0.473 0.392 0.730
H 0.471 0.885 0.837
H 0.728 0.824 0.654
H 0.365 0.612 0.535
H 0.647 0.776 0.197
H 0.172 0.980 0.699
H 0.012 0.100 0.103
H 0.251 0.240 0.166
H 0.352 0.167 0.712
H 0.497 0.531 0.811
H 0.477 0.493 0.034
H 0.994 0.669 0.544
H 0.659 0.211 0.388
N 0.319 0.386 0.381
N 0.212 0.915 0.316
N 0.859 0.453 0.290
N 0.779 0.215 0.916
O 0.378 0.905 0.929
O 0.082 0.495 0.877
O 0.626 0.902 0.667
O 0.670 0.803 0.373
O 0.879 0.244 0.615
O 0.059 0.973 0.402
O 0.999 0.531 0.228
O 0.911 0.639 0.635
O 0.394 0.563 0.002
O 0.532 0.492 0.717
O 0.300 0.706 0.574
O 0.440 0.210 0.752
O 0.406 0.478 0.295
O 0.762 0.486 0.413
O 0.689 0.337 0.917
O 0.196 0.806 0.247
O 0.661 0.776 0.097
O 0.243 0.276 0.343
O 0.228 0.241 0.076
O 0.685 0.091 0.942
O 0.262 0.032 0.621
O 0.062 0.848 0.844
O 0.945 0.007 0.129
O 0.651 0.114 0.436
O 0.362 0.966 0.305
O 0.818 0.349 0.231
O 0.950 0.201 0.892
O 0.296 0.389 0.510
Zn has 3 or 4 O at 1.87–2.21 Å; H has 1 O at 0.96–1.00 Å; N has 3 O at 1.21–1.31 Å.

The lowest states of the two searches for ZnH3NO5, in the potential:
group  atoms  Å³/atom  meV/atom
P21       20     8.97       0.0
P21       40     8.97       0.0
P-1       20     9.08       2.0
P1        40     9.10       2.6
P21       20     9.57       3.2
P1        20     9.21       4.2
P1        20     9.20       4.3
P1        20     9.41       4.5
P-1       20     9.52       4.6
P1        40     9.34       5.2
P1        40     9.36       5.6
P21       20     9.54       6.0

The lowest of them:
P1; a 3.219, b 7.050, c 8.221, α 105.9, β 90.1, γ 90.0
Zn 0.462 0.471 0.151
Zn 0.960 0.525 0.849
H 0.456 0.353 0.575
H 0.505 0.200 0.678
H 0.957 0.643 0.425
H 0.004 0.795 0.321
H 0.446 0.790 0.029
H 0.946 0.206 0.970
N 0.333 0.143 0.287
N 0.833 0.853 0.712
O 0.907 0.667 0.653
O 0.473 0.342 0.691
O 0.651 0.938 0.620
O 0.407 0.329 0.347
O 0.151 0.058 0.380
O 0.973 0.654 0.309
O 0.448 0.060 0.143
O 0.457 0.648 0.986
O 0.957 0.348 0.013
O 0.948 0.936 0.857
Zn has 6 O at 2.01–2.27 Å; H has 1 O at 0.97–0.98 Å; N has 3 O at 1.23–1.29 Å.

The lowest states of the two searches for Zn2H3NO6, in the potential:
group  atoms  Å³/atom  meV/atom
P1        12     9.64       0.0
P1        12     9.65       0.0
Pc        24    10.11       1.1
P1        12    10.06       1.4
P1        12    10.06       1.4
P1        12     9.99       1.4
P1        24     9.99       1.4
P1        12     9.96       1.4
P1        12     9.95       1.4
P1        24    10.09       1.5
Cc        24     9.93       1.6
P1        24     9.70       2.1

The lowest of them:
P1; a 3.216, b 5.377, c 6.717, α 88.1, β 85.1, γ 89.5
Zn 0.032 0.033 0.102
Zn 0.566 0.586 0.968
H 0.501 0.818 0.344
H 0.071 0.879 0.743
H 0.014 0.430 0.249
N 0.797 0.302 0.600
O 0.050 0.388 0.109
O 0.611 0.288 0.775
O 0.939 0.109 0.523
O 0.517 0.858 0.203
O 0.077 0.801 0.874
O 0.830 0.507 0.510
Zn has 4 or 6 O at 1.92–2.18 Å; H has 1 O at 0.96–0.97 Å; N has 3 O at 1.24–1.27 Å.

The lowest states of the two searches for ZnH12N2O12, in the potential:
group  atoms  Å³/atom  meV/atom
P-1       27     8.85       0.0
P-1       54     8.87       0.0
P-1       27     9.43       0.7
P-1       27     9.45       0.7
P-1       27     8.63       1.5
P1        27     8.70       1.8
P-1       27     8.50       1.9
P1        27     8.58       2.2
P1        27     8.64       3.6
P1        54     9.31       4.1
P-1       27     8.85       5.2
P-1       27     8.87       5.2

The lowest of them:
P-1; a 6.251, b 6.291, c 6.721, α 68.1, β 86.2, γ 76.9
Zn 1e 0.500 0.500 0.000
H 2i 0.781 0.094 0.125
H 2i 0.203 0.800 0.123
H 2i 0.765 0.701 0.126
H 2i 0.648 0.310 0.416
H 2i 0.830 0.716 0.897
H 2i 0.399 0.317 0.421
N 2i 0.035 0.234 0.528
O 2i 0.024 0.372 0.339
O 2i 0.220 0.760 0.996
O 2i 0.705 0.730 0.988
O 2i 0.513 0.382 0.330
O 2i 0.869 0.161 0.616
O 2i 0.214 0.167 0.632
Zn has 6 O at 2.06–2.11 Å; H has 1 O at 0.97 Å; N has 3 O at 1.24–1.26 Å.

The lowest states of the two searches for Cs2ZnN4O12, in the potential:
group  atoms  Å³/atom  meV/atom
P1        19    15.76       0.0
P1        38    15.76       0.0
P-1       19    14.15       0.4
P1        19    16.39       2.5
P1        19    15.91       2.6
P1        19    15.91       2.6
P1        19    16.37       2.6
P1        19    15.24       2.7
P1        19    15.54       2.8
P1        19    15.53       2.8
P1        19    16.22       2.9
P1        19    16.23       2.9

The lowest of them:
P1; a 7.058, b 7.383, c 7.494, α 100.2, β 109.2, γ 117.8
Cs 0.089 0.556 0.115
Cs 0.383 0.341 0.559
Zn 0.458 0.921 0.825
N 0.970 0.598 0.564
N 0.344 0.146 0.052
N 0.779 0.907 0.119
N 0.747 0.041 0.619
O 0.363 0.025 0.140
O 0.402 0.153 0.906
O 0.783 0.468 0.403
O 0.920 0.174 0.604
O 0.842 0.103 0.163
O 0.176 0.675 0.560
O 0.675 0.122 0.731
O 0.978 0.662 0.732
O 0.272 0.261 0.096
O 0.899 0.849 0.217
O 0.570 0.756 0.956
O 0.636 0.837 0.536
Cs has 9 or 12 O at 3.01–3.48 Å; Zn has 4 O at 1.97–2.00 Å; N has 3 O at 1.22–1.31 Å.

The lowest states of the two searches for Cs2KN3O9, in the potential:
group  atoms  Å³/atom  meV/atom
P1        30    15.84       0.0
Cm        30    15.85       0.3
P2        30    15.86       0.6
P1        30    15.88       1.1
P1        30    15.82       2.0
P1        30    15.82       2.0
P2/c      30    15.65       2.3
P1        30    15.80       3.4
Cm        30    15.86       3.6
P1        30    15.85       4.5
P1        30    15.98       4.9
P1        30    15.94       4.9

The lowest of them:
P1; a 4.895, b 8.015, c 12.743, α 108.1, β 90.1, γ 90.2
Cs 0.021 0.590 0.175
Cs 0.030 0.427 0.847
Cs 0.026 0.916 0.822
Cs 0.996 0.752 0.495
K 0.001 0.084 0.171
K 0.026 0.251 0.498
N 0.544 0.420 0.334
N 0.477 0.234 0.004
N 0.478 0.755 0.010
N 0.470 0.558 0.664
N 0.548 0.075 0.656
N 0.470 0.954 0.333
O 0.491 0.575 0.338
O 0.790 0.376 0.335
O 0.358 0.313 0.329
O 0.635 0.275 0.084
O 0.565 0.194 0.908
O 0.223 0.232 0.020
O 0.648 0.865 0.003
O 0.549 0.605 0.012
O 0.227 0.791 0.016
O 0.564 0.614 0.760
O 0.623 0.506 0.582
O 0.215 0.556 0.650
O 0.367 0.184 0.659
O 0.795 0.116 0.658
O 0.487 0.921 0.653
O 0.600 0.005 0.421
O 0.588 0.905 0.242
O 0.212 0.951 0.336
Cs has 10 or 11 O at 3.06–3.67 Å; K has 8 O at 2.76–2.88 Å; N has 3 O at 1.24–1.26 Å.

The lowest states of the two searches for CsZn2H3N2O9, in the potential:
group  atoms  Å³/atom  meV/atom
P1        17    12.62       0.0
P1        17    12.27       2.0
P1        34    12.74       3.2
P1        34    12.74       3.3
P1        17    12.79       3.4
P1        34    12.85       3.7
P1        17    12.89       4.3
P1        17    12.90       4.3
P1        34    13.09       5.2
P1        34    13.09       5.7
P1        34    12.98       6.1
P1        34    12.48       6.3

The lowest of them:
P1; a 5.877, b 6.246, c 7.288, α 96.1, β 108.8, γ 117.3
Cs 0.164 0.373 0.907
Zn 0.958 0.766 0.219
Zn 0.598 0.117 0.199
H 0.104 0.863 0.933
H 0.691 0.354 0.955
H 0.663 0.821 0.359
N 0.579 0.387 0.530
N 0.287 0.869 0.645
O 0.419 0.415 0.393
O 0.490 0.903 0.795
O 0.713 0.876 0.252
O 0.186 0.930 0.080
O 0.738 0.316 0.495
O 0.762 0.400 0.101
O 0.596 0.427 0.706
O 0.080 0.865 0.661
O 0.291 0.838 0.472
Cs has 12 O at 3.08–3.50 Å; Zn has 4 O at 1.92–2.06 Å; H has 1 O at 0.96–0.97 Å; N has 3 O at 1.23–1.28 Å.
